# Thermal expansion and heat capacity: RbYbAu3, polymorph S1

The nominal charges in RbYbAu3 are Rb +1, Yb +2 and Au -1.

Thermal expansion and heat capacity of polymorph S1, from harmonic phonons in the learned potential
| At 300 K | Value | Error bar | The bar covers |
| --- | --- | --- | --- |
| Volume expansion, first order (10⁻⁶/K) | 51.4 | ±1.9 | supercell, mesh and strain; the two theories |
| Volume expansion, quasi-harmonic over volume (10⁻⁶/K) | 53.3 | ±2.1 | the two theories; the fit's range |
| Grüneisen parameter, αBV/Cv | 1.46 | ±0.05 | supercell, mesh and strain; the two theories |
| Cp (J/(K mol of atoms)) | 25.18 | ±0.04 | supercell, mesh and strain; the expansion's bar |
| Vibrational entropy (J/(K mol of atoms)) | 51.03 | ±0.01 | supercell, mesh and strain |
| Static bulk modulus (GPa) | 45.8 | ±0.1 | supercell, mesh and strain |
| Bulk modulus, quasi-harmonic over volume (GPa) | 42.4 | ±0.7 | the fit's range |
| Cp (J/(g K)) | 0.148 | ±0.001 | supercell, mesh and strain; the expansion's bar |
| Debye temperature of the hot limit, from the mean square frequency (K) | 163 | not calculated | nothing |

Linear expansion of S1 at 300 K, to first order (10⁻⁶/K)
| Run | Along a | Along b | Along c | Least principal value | Middle | Greatest |
| --- | --- | --- | --- | --- | --- | --- |
| Main | 14.8 | 13.2 | 23.4 | 13.2 | 14.8 | 23.4 |
| Repeated with other settings | 14.4 | 13.2 | 24.0 | 13.2 | 14.4 | 24.0 |

Against temperature
| T (K) | Volume expansion, first order (10⁻⁶/K) | Volume expansion, quasi-harmonic over volume (10⁻⁶/K) | Cp, first order (J/(g K)) | Bulk modulus, quasi-harmonic over volume (GPa) |
| --- | --- | --- | --- | --- |
| 100 | 45.7 | 45.9 | 0.130 | 44.8 |
| 200 | 50.4 | 51.5 | 0.144 | 43.6 |
| 300 | 51.4 | 53.3 | 0.148 | 42.4 |
| 400 | 51.7 | 54.4 | 0.150 | 41.2 |
| 600 | 52.0 | 56.3 | 0.153 | 39.0 |
| 900 | 52.1 | 58.7 | 0.157 | 35.8 |

Sources of the error bar on the first-order volume expansion of S1, added in quadrature
| Source | Arithmetic | Change (10⁻⁶/K) |
| --- | --- | --- |
| supercell, mesh and strain | 51.62 − 51.39 | 0.23 |
| the two theories | 53.26 − 51.39 | 1.87 |

Limits and warnings
No bar covers anharmonicity beyond the quasi-harmonic level or the functional's error.
No separate long-range electric term is added to the phonons, so the splitting of longitudinal from transverse optical modes is missing at Γ and rough near it.
Values above room temperature assume that the phase survives. The electrons' heat capacity is left out.

Wall time and hardware
The relaxation and the phonons at rest, under strain and at each volume, with their tests, in the learned potential, for S1 (10 atoms in the cell): 34 s on one H100 and 20 CPU cores, both shared with up to five other calculations.
